# The filling of voids for Hf9GaMo4: Hf8GaMo4

Its self-consistent runs, the preliminary ones and those for corrections included. Energies and band edges depend on the cutoff and k-points, and different programs and functionals share no zero
| Program | Functional | Cutoff (eV) | Cell | Å³/atom | k-points | Energy (eV) | Pressure (GPa) | Largest force (eV/Å) |
| --- | --- | --- | --- | --- | --- | --- | --- | --- |
| VASP | r2scan+rvv10 (spin) | 500 | Hf18Mo8Ga2 | 19.847 | 6 | −1095.00451 |  | 0.0121 |
| VASP | r2scan+rvv10 | 600 | Hf18Mo8Ga2 | 19.856 | 6 | −1095.16038 | 0.006 | 0.0027 |
| VASP | r2scan+rvv10 (spin) | 500 | Hf18Mo8Ga2O4 | 17.215 | 6 | −1141.29925 |  | 1.1054 |
| VASP | r2scan+rvv10 | 600 | Hf18Mo8Ga2O4 | 17.306 | 6 | −1141.83782 | 0.002 | 0.0142 |
| VASP | r2scan+rvv10 (spin) | 500 | Hf18Mo8Ga2O4 | 17.340 | 7 | −1142.25818 |  | 0.3589 |
| VASP | r2scan+rvv10 | 600 | Hf18Mo8Ga2O4 | 17.341 | 7 | −1142.62452 | −0.012 | 0.0078 |
| VASP | r2scan+rvv10 (spin) | 500 | Hf18Mo8Ga2O4 | 17.341 | 7 | −1142.48211 |  | 0.0198 |
| VASP | r2scan+rvv10 | 600 | Hf18Mo8Ga2O4 | 17.336 | 12 | −1142.56658 | −0.010 | 0.0069 |
| VASP | r2scan+rvv10 (spin) | 500 | Hf18Mo8Ga2O4 | 17.336 | 14 | −1142.44107 |  | 0.1561 |
| VASP | r2scan+rvv10 | 500 | Hf18Mo8Ga2O4 | 17.336 | 14 | −1142.44138 |  | 0.1762 |
| VASP | r2scan+rvv10 | 600 | Hf18Mo8Ga2O4 | 17.336 | 24 | −1142.58785 | 0.022 | 0.1062 |
| VASP | r2scan+rvv10 (spin) | 500 | Hf10Ga6 | 19.556 | 9 | −549.32687 |  | 0.1067 |
| VASP | r2scan+rvv10 | 600 | Hf10Ga6 | 19.249 | 9 | −549.41997 | −0.039 | 0.0003 |
| VASP | r2scan+rvv10 (spin) | 500 | Hf10Ga6 | 19.249 | 16 | −549.38385 |  | 0.0205 |
| VASP | r2scan+rvv10 | 500 | Hf10Ga6 | 19.249 | 16 | −549.34478 |  | 0.0162 |
| VASP | r2scan+rvv10 (spin) | 600 | Hf10Ga6 | 19.249 | 20 | −549.42708 | −0.032 | 0.0129 |
| VASP | r2scan+rvv10 (spin) | 500 | Hf2Mo4 | 17.834 | 8 | −202.64188 |  | 0.0000 |
| VASP | r2scan+rvv10 | 600 | Hf2Mo4 | 17.786 | 8 | −202.68257 | 0.049 | 0.0000 |
| VASP | r2scan+rvv10 (spin) | 500 | Hf2Mo4 | 17.786 | 16 | −202.53816 |  | 0.0000 |
| VASP | r2scan+rvv10 | 500 | Hf2Mo4 | 17.786 | 16 | −202.53817 |  | 0.0000 |
| VASP | r2scan+rvv10 | 600 | Hf2Mo4 | 17.786 | 22 | −202.56406 | −0.095 | 0.0000 |
| VASP | r2scan+rvv10 (spin) | 500 | Hf4O8 | 11.570 | 15 | −282.87516 |  | 0.0499 |
| VASP | r2scan+rvv10 | 600 | Hf4O8 | 11.399 | 10 | −282.89441 | −0.148 | 0.0293 |
| VASP | r2scan+rvv10 | 600 | Hf4O8 | 11.399 | 50 | −282.89560 | −0.150 | 0.0297 |
| VASP | r2scan+rvv10 (spin) | 500 | Hf18O6 | 17.145 | 4 | −925.68255 |  | 0.6340 |
| VASP | r2scan+rvv10 | 600 | Hf18O6 | 16.924 | 8 | −926.07327 | −0.032 | 0.0126 |
| VASP | r2scan+rvv10 (spin) | 500 | Hf18O6 | 16.924 | 12 | −926.01001 |  | 0.0419 |
| VASP | r2scan+rvv10 | 500 | Hf18O6 | 16.924 | 12 | −926.01000 |  | 0.0448 |
| VASP | r2scan+rvv10 | 600 | Hf18O6 | 16.924 | 20 | −926.07296 | −0.054 | 0.0387 |
| VASP | r2scan+rvv10 (spin) | 500 | Hf4Ga2 | 19.522 | 9 | −214.81770 |  | 0.1199 |
| VASP | r2scan+rvv10 | 600 | Hf4Ga2 | 19.366 | 13 | −214.86836 | −0.094 | 0.0016 |
| VASP | r2scan+rvv10 (spin) | 500 | Hf4Ga2 | 19.366 | 27 | −214.85983 |  | 0.0186 |
| VASP | r2scan+rvv10 | 500 | Hf4Ga2 | 19.366 | 27 | −214.85984 |  | 0.0176 |
| VASP | r2scan+rvv10 | 600 | Hf4Ga2 | 19.366 | 46 | −214.87081 | −0.157 | 0.0031 |
| VASP | r2scan+rvv10 (spin) | 500 | Hf10O4 | 16.263 | 12 | −522.03205 |  | 0.3613 |
| VASP | r2scan+rvv10 | 600 | Hf10O4 | 16.134 | 16 | −522.03771 | 0.019 | 0.0090 |
| VASP | r2scan+rvv10 (spin) | 500 | Hf10O4 | 16.134 | 37 | −522.04214 |  | 0.0352 |
| VASP | r2scan+rvv10 | 500 | Hf10O4 | 16.134 | 37 | −522.04215 |  | 0.0354 |
| VASP | r2scan+rvv10 | 600 | Hf10O4 | 16.134 | 70 | −522.07680 | 0.040 | 0.0386 |
| VASP | r2scan+rvv10 (spin) | 500 | Hf6O2 | 17.069 | 10 | −308.69008 |  | 0.1205 |
| VASP | r2scan+rvv10 | 600 | Hf6O2 | 16.898 | 13 | −308.71883 | 0.183 | 0.0255 |
| VASP | r2scan+rvv10 (spin) | 500 | Hf6O2 | 16.898 | 32 | −308.70637 |  | 0.0333 |
| VASP | r2scan+rvv10 | 500 | Hf6O2 | 16.898 | 32 | −308.70638 |  | 0.0341 |
| VASP | r2scan+rvv10 | 600 | Hf6O2 | 16.898 | 44 | −308.72703 | 0.341 | 0.0254 |
| VASP | r2scan+rvv10 | 600 | Hf18Mo8Ga2O4 | 17.336 | 24 | −1142.58786 | 0.033 | 0.1119 |
